# The insertion of one atom for F1-1: Si4SnPbO12

Its self-consistent runs, the preliminary ones and those for corrections included. Energies and band edges depend on the cutoff and k-points, and different programs and functionals share no zero
| Program | Functional | Cutoff (eV) | Cell | Å³/atom | k-points | Energy (eV) | Pressure (GPa) | Largest force (eV/Å) |
| --- | --- | --- | --- | --- | --- | --- | --- | --- |
| VASP | r2scan+rvv10 | 600 | Pb1Sn1Si4O12H1 | 9.508 | 14 | −231.90664 | −0.489 | 0.3235 |
| VASP | r2scan+rvv10 (spin) | 600 | Pb1Sn1Si4O12H1 | 9.508 | 14 | −231.95855 | −0.537 | 0.3038 |
| VASP | r2scan+rvv10 (spin) | 600 | Pb1Sn1Si4O12H1 | 9.508 | 14 | −231.95855 | −0.568 | 0.3029 |
| VASP | r2scan+rvv10 (spin) | 600 | Pb1Sn1Si4O12H1 | 9.452 | 14 | −231.97492 | 0.071 | 0.0246 |
| VASP | r2scan+rvv10 | 600 | Pb1Sn1Si4O12H1 | 9.637 | 14 | −231.92174 | −0.221 | 0.8191 |
| VASP | r2scan+rvv10 (spin) | 600 | Pb1Sn1Si4O12H1 | 9.637 | 14 | −231.98655 | −0.300 | 0.8154 |
| VASP | r2scan+rvv10 (spin) | 600 | Pb1Sn1Si4O12H1 | 9.637 | 14 | −231.98655 | −0.311 | 0.8162 |
| VASP | r2scan+rvv10 (spin) | 600 | Pb1Sn1Si4O12H1 | 9.586 | 14 | −232.00152 | −0.002 | 0.0299 |
| VASP | r2scan+rvv10 (spin) | 600 | Pb1Sn1Si4O12H1 | 9.587 | 14 | −232.00151 | 0.009 | 0.0022 |
| VASP | r2scan+rvv10 (spin) | 600 | Pb1Sn1Si4O12H1 | 9.587 | 24 | −232.00108 | −0.072 | 0.0052 |
| VASP | r2scan+rvv10 | 600 | Pb1Sn1Si4O12 | 9.348 | 8 | −228.46851 | 0.008 | 0.0012 |
| VASP | r2scan+rvv10 | 600 | Pb1Sn1Si4O12 | 9.348 | 12 | −228.46997 | 0.014 | 0.0009 |
| VASP | r2scan+rvv10 (spin) | 600 | Pb1Sn1Si4O12 | 9.346 | 14 | −228.46856 | 0.099 | 0.0200 |
| VASP | r2scan+rvv10 (spin) | 600 | Pb1Sn1Si4O12 | 9.346 | 14 | −228.46855 | 0.096 | 0.0220 |
| VASP | r2scan+rvv10 | 600 | Pb1Sn1Si4O12 | 9.346 | 24 | −228.46990 | 0.070 | 0.0205 |
